# The vibrations under pressure: Os5Pd3, polymorph S5

Os5Pd3 is treated as an alloy, with no charges.

Settings, polymorph S5 of Os5Pd3
Our DFT code, 500 eV, 0 K, no spin or spin–orbit coupling; structure and forces: r²SCAN+rVV10
occupations: Gaussian smearing of 0.1 eV; no gap in r²SCAN+rVV10 on the 15×15×1 k-mesh
within 0.02 Å the structure has the symmetry R3m, so a line or a tensor's entry that only Cm allows may be a remnant of the relaxation
error bars cover: half the difference between squeezing and stretching; never the functional's error or temperature
not calculated: wave vectors other than Γ, pressures beyond these cells'

Modes at Γ under pressure, polymorph S5 of Os5Pd3: those with the least and the greatest Grüneisen parameter, and the one of highest frequency (one mode can be several of these)
cm⁻¹   symmetry  cm⁻¹ per GPa  Grüneisen
90.5   A′        1.18 ± 0.02   4.06
157.8  A″        0.49 ± 0.02   0.96
233.1  A′        1.43 ± 0.04   1.91
bulk modulus from these cells: 311.4 GPa
modes that soften by more than their error bar: 0 of 45

Wall time and hardware
Our DFT code, r²SCAN+rVV10, the stress and forces of a strained cell: 16 atoms (Cm at rest), 16×16×1 k-points, 500 eV, 8 s (median of 12 runs) on one NVIDIA H100 GPU
Our DFT code, r²SCAN+rVV10, the forces in the squeezed cell: 16 atoms (Cm at rest), 15×15×1 k-points, 500 eV, 4 s (median of 65 runs) on one NVIDIA H100 GPU
Our DFT code, r²SCAN+rVV10, the forces in the stretched cell: 16 atoms (Cm at rest), 15×15×1 k-points, 500 eV, 4 s (median of 65 runs) on one NVIDIA H100 GPU
